# Phonons of F2-1 in DFT: Ti6Sn2PbBr36

Calculated with VASP (r²SCAN+rVV10) and phonopy.

## The displacements

| Run | Atom | Displacement (Å) | Energy above the undisplaced cell (meV) | Restoring force over displacement (eV/Å²) | Electronic steps |
| --- | --- | --- | --- | --- | --- |
| 1 | Ti 1 | 0.0084 0.0128 0.0128 | 3.88 | 20.052 | 12 |
| 2 | Ti 1 | 0.0200 0.0000 0.0000 | 3.94 | 19.561 | 13 |
| 3 | Ti 3 | 0.0200 0.0000 0.0000 | 4.00 | 19.516 | 12 |
| 4 | Ti 3 | 0.0084 0.0128 0.0128 | 3.89 | 20.117 | 14 |
| 5 | Ti 3 | −0.0084 −0.0128 0.0128 | 3.86 | 19.969 | 13 |
| 6 | Br 7 | 0.0200 0.0000 0.0000 | 0.67 | 4.030 | 12 |
| 7 | Br 7 | 0.0084 0.0128 0.0128 | 0.91 | 3.094 | 12 |
| 8 | Br 7 | −0.0084 −0.0128 0.0128 | 0.37 | 1.555 | 12 |
| 9 | Br 8 | 0.0200 0.0000 0.0000 | 0.98 | 4.982 | 13 |
| 10 | Br 8 | 0.0084 0.0128 0.0128 | 0.34 | 1.839 | 12 |
| 11 | Br 8 | −0.0084 −0.0128 0.0128 | 2.23 | 11.264 | 12 |
| 12 | Br 9 | 0.0200 0.0000 0.0000 | 1.12 | 5.274 | 13 |
| 13 | Br 9 | 0.0084 0.0128 0.0128 | 0.39 | 1.886 | 13 |
| 14 | Br 9 | −0.0084 −0.0128 0.0128 | 0.92 | 4.229 | 12 |
| 15 | Br 10 | 0.0200 0.0000 0.0000 | 1.05 | 5.178 | 12 |
| 16 | Br 10 | 0.0084 0.0128 0.0128 | 2.53 | 12.537 | 13 |
| 17 | Br 10 | −0.0084 −0.0128 0.0128 | 0.48 | 1.904 | 12 |
| 18 | Br 11 | 0.0200 0.0000 0.0000 | 1.02 | 5.145 | 13 |
| 19 | Br 11 | 0.0084 0.0128 0.0128 | 0.92 | 4.293 | 12 |
| 20 | Br 11 | −0.0084 −0.0128 0.0128 | 0.38 | 1.874 | 12 |
| 21 | Br 14 | 0.0200 0.0000 0.0000 | 1.06 | 5.109 | 13 |
| 22 | Br 14 | 0.0084 0.0128 0.0128 | 2.54 | 12.635 | 13 |
| 23 | Br 14 | −0.0084 −0.0128 0.0128 | 0.45 | 1.870 | 12 |
| 24 | Br 20 | 0.0200 0.0000 0.0000 | 1.03 | 4.971 | 13 |
| 25 | Br 20 | 0.0084 0.0128 0.0128 | 0.42 | 1.825 | 13 |
| 26 | Br 20 | −0.0084 −0.0128 0.0128 | 2.20 | 11.284 | 13 |
| 27 | Br 21 | 0.0200 0.0000 0.0000 | 1.06 | 5.299 | 12 |
| 28 | Br 21 | 0.0084 0.0128 0.0128 | 0.37 | 1.905 | 12 |
| 29 | Br 21 | −0.0084 −0.0128 0.0128 | 0.97 | 4.230 | 13 |
| 30 | Br 28 | 0.0200 0.0000 0.0000 | 1.07 | 5.183 | 13 |
| 31 | Br 28 | 0.0084 0.0128 0.0128 | 0.44 | 1.862 | 12 |
| 32 | Br 28 | −0.0084 −0.0128 0.0128 | 2.58 | 12.732 | 13 |
| 33 | Sn 43 | 0.0084 0.0128 0.0128 | 3.32 | 16.210 | 12 |
| 34 | Sn 43 | 0.0200 0.0000 0.0000 | 3.32 | 16.420 | 10 |
| 35 | Pb 45 | 0.0084 0.0128 0.0128 | 2.67 | 13.329 | 12 |
| 36 | Ti 1 | −0.0084 −0.0128 −0.0128 | 3.98 | 18.925 | 13 |
| 37 | Ti 3 | −0.0200 0.0000 0.0000 | 3.86 | 19.516 | 12 |
| 38 | Ti 3 | −0.0084 −0.0128 −0.0128 | 3.99 | 18.965 | 13 |
| 39 | Ti 3 | 0.0084 0.0128 −0.0128 | 3.96 | 18.849 | 12 |
| 40 | Br 7 | −0.0200 0.0000 0.0000 | 1.04 | 4.162 | 13 |
| 41 | Br 7 | −0.0084 −0.0128 −0.0128 | 0.38 | 3.064 | 13 |
| 42 | Br 7 | 0.0084 0.0128 −0.0128 | 0.31 | 1.527 | 13 |
| 43 | Br 8 | −0.0200 0.0000 0.0000 | 1.05 | 4.811 | 12 |
| 44 | Br 8 | −0.0084 −0.0128 −0.0128 | 0.46 | 1.836 | 12 |
| 45 | Br 8 | 0.0084 0.0128 −0.0128 | 2.54 | 12.269 | 15 |
| 46 | Br 9 | −0.0200 0.0000 0.0000 | 1.04 | 5.181 | 13 |
| 47 | Br 9 | −0.0084 −0.0128 −0.0128 | 0.43 | 1.913 | 13 |
| 48 | Br 9 | 0.0084 0.0128 −0.0128 | 0.82 | 4.140 | 12 |
| 49 | Br 10 | −0.0200 0.0000 0.0000 | 1.12 | 5.382 | 12 |
| 50 | Br 10 | −0.0084 −0.0128 −0.0128 | 2.77 | 13.639 | 15 |
| 51 | Br 10 | 0.0084 0.0128 −0.0128 | 0.35 | 1.956 | 13 |
| 52 | Br 11 | −0.0200 0.0000 0.0000 | 1.13 | 5.253 | 12 |
| 53 | Br 11 | −0.0084 −0.0128 −0.0128 | 0.87 | 4.261 | 13 |
| 54 | Br 11 | 0.0084 0.0128 −0.0128 | 0.45 | 1.937 | 13 |
| 55 | Br 14 | −0.0200 0.0000 0.0000 | 1.07 | 5.193 | 13 |
| 56 | Br 14 | −0.0084 −0.0128 −0.0128 | 2.78 | 13.651 | 13 |
| 57 | Br 14 | 0.0084 0.0128 −0.0128 | 0.37 | 1.903 | 13 |
| 58 | Br 20 | −0.0200 0.0000 0.0000 | 0.99 | 4.792 | 12 |
| 59 | Br 20 | −0.0084 −0.0128 −0.0128 | 0.38 | 1.871 | 12 |
| 60 | Br 20 | 0.0084 0.0128 −0.0128 | 2.57 | 12.281 | 13 |
| 61 | Br 21 | −0.0200 0.0000 0.0000 | 1.09 | 5.128 | 12 |
| 62 | Br 21 | −0.0084 −0.0128 −0.0128 | 0.46 | 1.932 | 12 |
| 63 | Br 21 | 0.0084 0.0128 −0.0128 | 0.78 | 4.128 | 12 |
| 64 | Br 28 | −0.0200 0.0000 0.0000 | 1.06 | 5.131 | 12 |
| 65 | Br 28 | −0.0084 −0.0128 −0.0128 | 0.38 | 1.912 | 12 |
| 66 | Br 28 | 0.0084 0.0128 −0.0128 | 2.77 | 13.726 | 13 |
| 67 | Sn 43 | −0.0084 −0.0128 −0.0128 | 3.04 | 15.184 | 12 |
| 68 | Pb 45 | −0.0084 −0.0128 −0.0128 | 2.57 | 12.545 | 12 |
| 69 | Ti 1 | −0.0200 0.0000 0.0000 | 3.95 | 19.561 | 12 |
| 70 | Sn 43 | −0.0200 0.0000 0.0000 | 3.31 | 16.407 | 13 |

## The run that the report quotes

```
DAV:   7    -0.714008898631E+03    0.48236E-04   -0.23211E-03  7068   0.451E-01    0.132E-01
DAV:   8    -0.714008521536E+03    0.37709E-03   -0.53587E-04  6896   0.296E-01    0.225E-02
DAV:   9    -0.714008522429E+03   -0.89255E-06   -0.22053E-04  7096   0.617E-02    0.127E-02
DAV:  10    -0.714008514781E+03    0.76479E-05   -0.16629E-05  6136   0.326E-02    0.102E-02
DAV:  11    -0.714008523016E+03   -0.82349E-05   -0.10279E-05  4712   0.148E-02    0.311E-03
DAV:  12    -0.714008521332E+03    0.16837E-05   -0.15068E-06  2880   0.153E-02    0.199E-03
DAV:  13    -0.714008521342E+03   -0.96625E-08   -0.10064E-06  2856   0.121E-02
   1 F= -.71400852E+03 E0= -.71400852E+03  d E =-.684798E-11
```

```
  FREE ENERGIE OF THE ION-ELECTRON SYSTEM (eV)
  ---------------------------------------------------
  free  energy   TOTEN  =      -714.00852134 eV

  energy  without entropy=     -714.00852134  energy(sigma->0) =     -714.00852134
 POSITION                                       TOTAL-FORCE (eV/Angst)
 -----------------------------------------------------------------------------------
      0.02000     -0.00000     14.03174        -0.391212      0.000931      0.009765
     -0.00000     -0.00000      2.83507        -0.001389     -0.000371     -0.009481
      5.49746     -2.81615      5.60088        -0.005116      0.002529      0.009305
      5.48696     -2.81615     11.26593         0.007550      0.005841     -0.006383
      5.48696      2.81615      5.60088         0.001981     -0.002512      0.009935
      5.49746      2.81615     11.26593         0.001029      0.000707     -0.012967
      1.51812     -1.44671      6.98001         0.009133     -0.015197     -0.011588
      9.53528      4.21523      9.83564         0.002213     -0.002811      0.005773
      9.63352      1.33590     12.69652         0.093081     -0.071013      0.073679
      6.85370      4.14645     12.60063         0.000104      0.002939     -0.001285
      1.33805     -1.33910      1.49094         0.003798     -0.004071      0.000337
      4.13072     -4.14645     12.60063        -0.002435     -0.004467      0.000683
      9.46630      1.44671      6.98001        -0.008693      0.014910     -0.011355
      6.82093      4.16360      6.94132         0.001350      0.003380      0.000636
      1.35090     -1.33590     12.69652         0.099419     -0.083355     -0.080860
      4.16349     -4.16360      6.94132         0.000370     -0.003644      0.000639
      9.64638      1.33910      1.49094        -0.002238      0.004045      0.000027
      1.44914     -4.21523      9.83564        -0.000479      0.004376      0.007288
     12.43355      4.21523      7.03118        -0.002744     -0.002707     -0.006225
     -1.44786     -7.02136      9.83537        -0.002873     -0.006617      0.005405
      4.14389     -1.48586      4.26135         0.001230      0.004341     -0.001904
      1.35090      1.33590      4.17029         0.002082      0.004111      0.001434
      6.82093     -4.16360      9.92549         0.001348     -0.004183     -0.001219
      4.14389      1.48586     12.60546        -0.000666     -0.006859      0.004590
      9.53656      7.02136      7.03145        -0.002144      0.008460     -0.006726
      1.33805      1.33910     15.37587         0.099936      0.083073      0.079301
      6.85370     -4.14645      4.26618         0.002303     -0.003917      0.000229
      4.15670      1.47011      6.94463        -0.000315     -0.002305     -0.000035
      4.15671     -1.47011      9.92218        -0.001459      0.003291     -0.000790
      1.51812      1.44671      9.88680         0.010151      0.014632      0.011300
      1.44786     -7.02136      7.03145         0.001137     -0.004325     -0.002695
      9.46630     -1.44671      9.88680        -0.007432     -0.015338      0.011562
      4.13072      4.14645      4.26618        -0.000566      0.003957      0.000273
      6.84053     -1.48586     12.60546        -0.002918      0.002010     -0.000460
      6.82771      1.47011      9.92218        -0.000852     -0.001366      0.000813
      9.63352     -1.33590      4.17029        -0.001736     -0.003666      0.001091
     -1.44912     -4.21523      7.03118        -0.000135      0.004504     -0.006980
      6.82772     -1.47011      6.94463         0.000697      0.002639      0.000419
      6.84053      1.48586      4.26135        -0.000821     -0.004711     -0.002474
      9.64638     -1.33910     15.37587         0.091006      0.070937     -0.075161
      4.16349      4.16360      9.92549         0.000525      0.002852      0.000161
     12.43228      7.02136      9.83537        -0.000075      0.005825      0.003535
     10.98442      5.61755      8.43341         0.004157     -0.009387      0.004000
      0.00000     -5.61755      8.43341         0.004111      0.001940     -0.003604
      0.00000      0.00000      8.43341        -0.002412      0.000596      0.000013
 -----------------------------------------------------------------------------------
    total drift:                                0.000439     -0.000154     -0.000045
```

## Frequencies at the wave vectors that the supercell holds, in THz

Further known sources of error: the phonons' missing dipole–dipole term; the form of the fit or interpolation.
